# Valence photoemission: CaNi5Sn3, polymorph S1 (part 1 of 2)

CaNi5Sn3 is treated as an alloy, with no charges.

An X-ray ejects a valence electron from close to a nucleus, where its orbital is much as in the free atom. So the spectrum is the density of filled states, with each element's s, p, d and f parts weighted by that atomic shell's cross-section: I(E) = Σ (σ/s) × D(E), with s the share that is explained below. The weights fall at different rates as the photons harden, so two photon energies tell the orbitals apart.

The states are from r²SCAN, at a cutoff of 500 eV, on the structure that r²SCAN+rVV10 relaxed, and are repeated in LAK, a meta-GGA of another design, for an error bar. Their energies are Kohn–Sham levels, which put localised bands at too small a binding energy. Spin–orbit splitting, satellites, lifetimes and the angle of emission are left out. Spectra are broadened to 0.6 eV at half height.

A cross-section is for a whole electron, while D(E) counts only the part of each state that lies inside the atoms' spheres. So each cross-section is divided by the share of the free atom's orbital that lies inside the same sphere. That is rough where the share is small, as for a cation's empty outer shells.

Nothing bound by more than 34 eV is shown.

Polymorph S1 has the space group P-62m and 18 atoms in its cell. Taken as metals: CaNi5Sn3, CaNi4Sn2, Ni3Sn2, Ca2NiSn2.

For reference, CaNi4Sn2, Ni3Sn2 and Ca2NiSn2 are relaxed in the same way and put through the same calculation. They made up the lowest mixture of competing phases at 0 K in the learned potential of the structure search. DFT may favour another mixture, so a sample that split could hold other phases, with other spectra.

The cross-sections are calculated for free atoms in their ground configurations, in the Hartree–Fock–Slater model, without relativity. For each electron of a shell l they are σ = (4π²αω/3)[l R(l − 1)² + (l + 1) R(l + 1)²]/(2l + 1), with R the radial dipole integral to the continuum. Each orbital is given the cross-section of the element's outermost shell of that kind. Where the filled s or p shell beneath is in the valence too, states within 6 eV of that deep band's peak are given the deep shell's cross-section instead. A d or f part with no such shell in the valence is mostly the neighbours' tails, and gets no weight.

| Shell | Level in the free atom (eV) | Barns per electron at 1.5 keV | Barns per electron at 6 keV | Radius set for the sphere (Å) | Share inside it |
| --- | --- | --- | --- | --- | --- |
| Ca 4p | -3.1 | 40.2 | 0.508 | 1.45 | 0.0626 |
| Ca 3p | -33.8 | 1120 | 13.9 | 1.45 | 0.99 |
| Ca 3d | -5.7 | 32.7 | 0.0921 | 1.45 | 0.853 |
| Ni 4s | -7.9 | 370 | 19.3 | 1.24 | 0.391 |
| Ni 4p | -3.7 | 98.6 | 1.93 | 1.24 | 0.119 |
| Ni 3d | -15.2 | 661 | 2.87 | 1.24 | 0.979 |
| Sn 5s | -12.5 | 621 | 42.6 | 1.39 | 0.665 |
| Sn 5p | -6.0 | 393 | 17.3 | 1.39 | 0.398 |
| Sn 4d | -34.4 | 3640 | 48 | 1.39 | 0.995 |
| Ca 4s | -5.4 | 179 | 7.33 | 1.45 | 0.208 |

## CaNi5Sn3, polymorph S1

In r²SCAN, on a 9×5×5 mesh, the Fermi level is at 7.3298 eV. The settings and the last cycles are below, and then, as a sample of VASP's projections, those of the highest filled band at the first k-point. The atoms are 2 Ca, 10 Ni, 6 Sn, in that order.

```
ENCUT = 500
ISMEAR = 0
SIGMA = 0.1
METAGGA = R2SCAN
LORBIT = 1
RWIGS = 1.45 1.24 1.39

       N       E                     dE             d eps       ncg     rms          rms(c)
DAV:  28    -0.306038674629E+03   -0.48204E-04   -0.49713E-04  9772   0.453E-01    0.621E-02
DAV:  29    -0.306038674718E+03   -0.88512E-07   -0.16503E-04  9084   0.376E-01
   1 F= -.30603867E+03 E0= -.30601345E+03  d E =-.504578E-01

band   139 # energy    6.78672796 # occ.  2.00000000
ion      s     py     pz     px    dxy    dyz    dz2    dxz  x2-y2  fy3x2   fxyz   fyz2    fz3   fxz2   fzx2    fx3    tot
    1  0.000  0.002  0.000  0.001  0.001  0.000  0.000  0.000  0.000  0.000  0.000  0.000  0.000  0.000  0.000  0.000  0.005
    2  0.000  0.002  0.000  0.001  0.000  0.000  0.000  0.000  0.001  0.000  0.000  0.001  0.000  0.000  0.000  0.000  0.005
    3  0.003  0.010  0.000  0.000  0.000  0.000  0.002  0.000  0.015  0.000  0.000  0.000  0.000  0.000  0.000  0.000  0.030
    4  0.002  0.000  0.000  0.001  0.001  0.000  0.046  0.000  0.001  0.000  0.000  0.000  0.000  0.000  0.000  0.000  0.052
    5  0.000  0.000  0.000  0.006  0.006  0.000  0.029  0.000  0.001  0.000  0.000  0.000  0.000  0.000  0.000  0.000  0.043
    6  0.000  0.006  0.000  0.001  0.000  0.000  0.031  0.000  0.006  0.000  0.000  0.000  0.000  0.000  0.000  0.000  0.044
    7  0.002  0.002  0.000  0.000  0.001  0.000  0.045  0.000  0.000  0.000  0.000  0.000  0.000  0.000  0.000  0.000  0.051
    8  0.003  0.002  0.000  0.009  0.009  0.000  0.001  0.000  0.006  0.000  0.000  0.000  0.000  0.000  0.000  0.000  0.030
    9  0.000  0.001  0.000  0.001  0.106  0.000  0.000  0.000  0.032  0.000  0.000  0.000  0.000  0.000  0.000  0.000  0.142
   10  0.000  0.002  0.000  0.000  0.099  0.000  0.000  0.000  0.040  0.000  0.000  0.000  0.000  0.000  0.000  0.000  0.142
   11  0.002  0.003  0.000  0.001  0.092  0.000  0.001  0.000  0.032  0.000  0.000  0.000  0.000  0.000  0.000  0.000  0.131
   12  0.000  0.006  0.000  0.002  0.015  0.000  0.000  0.000  0.005  0.000  0.000  0.000  0.000  0.000  0.000  0.000  0.029
   13  0.003  0.000  0.000  0.003  0.001  0.000  0.000  0.000  0.000  0.000  0.000  0.000  0.000  0.000  0.000  0.000  0.007
   14  0.003  0.002  0.000  0.002  0.000  0.000  0.000  0.000  0.000  0.000  0.000  0.000  0.000  0.000  0.000  0.000  0.008
   15  0.011  0.005  0.000  0.002  0.001  0.000  0.002  0.000  0.000  0.000  0.000  0.000  0.000  0.000  0.000  0.000  0.020
   16  0.000  0.019  0.000  0.002  0.001  0.000  0.001  0.000  0.000  0.000  0.000  0.000  0.000  0.000  0.000  0.000  0.023
   17  0.000  0.007  0.000  0.002  0.000  0.000  0.002  0.000  0.000  0.000  0.000  0.000  0.000  0.000  0.000  0.001  0.012
   18  0.000  0.001  0.000  0.021  0.000  0.000  0.000  0.000  0.001  0.000  0.000  0.000  0.000  0.000  0.000  0.000  0.024
tot    0.029  0.072  0.000  0.055  0.334  0.000  0.161  0.000  0.141  0.000  0.000  0.002  0.000  0.001  0.000  0.002  0.797
```

In LAK, on a 9×5×5 mesh, the Fermi level is at 7.6256 eV. The settings and the last cycles are below, and then, as a sample of VASP's projections, those of the highest filled band at the first k-point. The atoms are 2 Ca, 10 Ni, 6 Sn, in that order.

```
ENCUT = 500
ISMEAR = 0
SIGMA = 0.1
METAGGA = LAK
LORBIT = 1
RWIGS = 1.45 1.24 1.39

       N       E                     dE             d eps       ncg     rms          rms(c)
DAV:  21     0.238799890578E+03    0.56955E-04   -0.42648E-05  5684   0.277E-01    0.307E-02
DAV:  22     0.238799906288E+03    0.15711E-04   -0.19715E-05  5428   0.113E-01
   1 F= 0.23879991E+03 E0= 0.23882533E+03  d E =-.508540E-01

band   139 # energy    7.06949351 # occ.  2.00000000
ion      s     py     pz     px    dxy    dyz    dz2    dxz  x2-y2  fy3x2   fxyz   fyz2    fz3   fxz2   fzx2    fx3    tot
    1  0.000  0.002  0.000  0.001  0.001  0.000  0.000  0.000  0.000  0.000  0.000  0.000  0.000  0.000  0.000  0.000  0.004
    2  0.000  0.002  0.000  0.000  0.000  0.000  0.000  0.000  0.001  0.000  0.000  0.001  0.000  0.000  0.000  0.000  0.004
    3  0.002  0.010  0.000  0.000  0.001  0.000  0.002  0.000  0.015  0.000  0.000  0.000  0.000  0.000  0.000  0.000  0.031
    4  0.002  0.000  0.000  0.002  0.002  0.000  0.049  0.000  0.001  0.000  0.000  0.000  0.000  0.000  0.000  0.000  0.056
    5  0.000  0.000  0.000  0.006  0.005  0.000  0.031  0.000  0.000  0.000  0.000  0.000  0.000  0.000  0.000  0.000  0.041
    6  0.000  0.005  0.000  0.001  0.001  0.000  0.029  0.000  0.005  0.000  0.000  0.000  0.000  0.000  0.000  0.000  0.041
    7  0.002  0.002  0.000  0.000  0.003  0.000  0.049  0.000  0.001  0.000  0.000  0.000  0.000  0.000  0.000  0.000  0.057
    8  0.003  0.002  0.000  0.008  0.008  0.000  0.003  0.000  0.008  0.000  0.000  0.000  0.000  0.000  0.000  0.000  0.032
    9  0.000  0.001  0.000  0.001  0.110  0.000  0.000  0.000  0.030  0.000  0.000  0.000  0.000  0.000  0.000  0.000  0.143
   10  0.000  0.002  0.000  0.000  0.101  0.000  0.000  0.000  0.038  0.000  0.000  0.000  0.000  0.000  0.000  0.000  0.143
   11  0.002  0.003  0.000  0.001  0.093  0.000  0.001  0.000  0.029  0.000  0.000  0.000  0.000  0.000  0.000  0.000  0.130
   12  0.000  0.006  0.000  0.002  0.023  0.000  0.000  0.000  0.007  0.000  0.000  0.000  0.000  0.000  0.000  0.000  0.038
   13  0.002  0.000  0.000  0.003  0.001  0.000  0.000  0.000  0.000  0.000  0.000  0.000  0.000  0.000  0.000  0.000  0.007
   14  0.002  0.001  0.000  0.002  0.000  0.000  0.000  0.000  0.000  0.000  0.000  0.000  0.000  0.000  0.000  0.000  0.006
   15  0.009  0.005  0.000  0.002  0.001  0.000  0.002  0.000  0.000  0.000  0.000  0.000  0.000  0.000  0.000  0.000  0.019
   16  0.000  0.018  0.000  0.002  0.001  0.000  0.000  0.000  0.000  0.000  0.000  0.000  0.000  0.000  0.000  0.000  0.022
   17  0.000  0.006  0.000  0.002  0.000  0.000  0.002  0.000  0.000  0.000  0.000  0.000  0.000  0.000  0.000  0.001  0.011
   18  0.000  0.001  0.000  0.019  0.000  0.000  0.001  0.000  0.001  0.000  0.000  0.000  0.000  0.000  0.000  0.000  0.022
tot    0.026  0.067  0.000  0.050  0.352  0.000  0.170  0.000  0.137  0.000  0.000  0.002  0.000  0.001  0.000  0.001  0.806
```

The filled states of r²SCAN, per eV and atom, summed from VASP's projections with a Gaussian of standard deviation 0.15 eV, and the two spectra in barns per eV and atom, are below. Rows with next to no filled states are left out.

| Binding energy (eV) | Ca p | Ca d | Ni s | Ni p | Ni d | Sn s | Sn p | Sn d | Sn f | At 1.5 keV | At 6 keV |
| --- | --- | --- | --- | --- | --- | --- | --- | --- | --- | --- | --- |
| -0.4 | 0.000 | 0.000 | 0.000 | 0.000 | 0.003 | 0.000 | 0.000 | 0.000 | 0.000 | 19.2 | 0.239 |
| -0.2 | 0.000 | 0.001 | 0.001 | 0.003 | 0.037 | 0.001 | 0.004 | 0.001 | 0.000 | 65.8 | 0.803 |
| 0.0 | 0.001 | 0.004 | 0.003 | 0.010 | 0.145 | 0.003 | 0.014 | 0.002 | 0.000 | 160 | 1.87 |
| 0.2 | 0.002 | 0.006 | 0.006 | 0.020 | 0.297 | 0.005 | 0.026 | 0.004 | 0.001 | 307 | 3.35 |
| 0.4 | 0.003 | 0.009 | 0.010 | 0.031 | 0.563 | 0.008 | 0.039 | 0.007 | 0.002 | 505 | 4.88 |
| 0.6 | 0.003 | 0.008 | 0.011 | 0.034 | 0.897 | 0.007 | 0.038 | 0.009 | 0.002 | 741 | 6.09 |
| 0.8 | 0.002 | 0.007 | 0.007 | 0.029 | 1.314 | 0.006 | 0.030 | 0.010 | 0.003 | 1000 | 6.95 |
| 1.0 | 0.002 | 0.008 | 0.006 | 0.022 | 1.819 | 0.006 | 0.024 | 0.010 | 0.004 | 1230 | 7.67 |
| 1.2 | 0.002 | 0.009 | 0.007 | 0.019 | 1.974 | 0.005 | 0.023 | 0.010 | 0.004 | 1360 | 8.19 |
| 1.4 | 0.002 | 0.011 | 0.010 | 0.023 | 1.890 | 0.003 | 0.027 | 0.013 | 0.005 | 1390 | 8.63 |
| 1.6 | 0.003 | 0.012 | 0.013 | 0.029 | 1.899 | 0.004 | 0.037 | 0.015 | 0.005 | 1380 | 9 |
| 1.8 | 0.004 | 0.012 | 0.011 | 0.034 | 1.849 | 0.004 | 0.045 | 0.014 | 0.005 | 1310 | 8.99 |
| 2.0 | 0.004 | 0.008 | 0.007 | 0.035 | 1.448 | 0.003 | 0.050 | 0.012 | 0.004 | 1190 | 8.66 |
| 2.2 | 0.005 | 0.007 | 0.006 | 0.042 | 1.350 | 0.003 | 0.058 | 0.012 | 0.004 | 1100 | 8.58 |
| 2.4 | 0.004 | 0.006 | 0.009 | 0.049 | 1.358 | 0.004 | 0.063 | 0.012 | 0.005 | 1060 | 8.83 |
| 2.6 | 0.004 | 0.007 | 0.012 | 0.051 | 1.242 | 0.004 | 0.070 | 0.012 | 0.004 | 1020 | 9.11 |
| 2.8 | 0.003 | 0.007 | 0.015 | 0.046 | 1.217 | 0.003 | 0.085 | 0.013 | 0.004 | 925 | 9.12 |
| 3.0 | 0.003 | 0.006 | 0.019 | 0.034 | 0.849 | 0.004 | 0.087 | 0.010 | 0.003 | 765 | 8.64 |
| 3.2 | 0.003 | 0.005 | 0.025 | 0.028 | 0.561 | 0.004 | 0.082 | 0.008 | 0.002 | 600 | 8.07 |
| 3.4 | 0.002 | 0.004 | 0.030 | 0.027 | 0.444 | 0.006 | 0.084 | 0.007 | 0.001 | 495 | 7.83 |
| 3.6 | 0.002 | 0.003 | 0.031 | 0.029 | 0.409 | 0.007 | 0.097 | 0.006 | 0.001 | 426 | 7.64 |
| 3.8 | 0.002 | 0.002 | 0.030 | 0.024 | 0.280 | 0.007 | 0.082 | 0.005 | 0.001 | 351 | 7.04 |
| 4.0 | 0.003 | 0.002 | 0.032 | 0.019 | 0.180 | 0.008 | 0.067 | 0.004 | 0.001 | 274 | 6.22 |
| 4.2 | 0.002 | 0.001 | 0.026 | 0.017 | 0.124 | 0.009 | 0.057 | 0.002 | 0.000 | 221 | 5.64 |
| 4.4 | 0.001 | 0.001 | 0.025 | 0.017 | 0.108 | 0.012 | 0.058 | 0.002 | 0.000 | 196 | 5.48 |
| 4.6 | 0.001 | 0.001 | 0.028 | 0.017 | 0.097 | 0.013 | 0.062 | 0.002 | 0.000 | 188 | 5.63 |
| 4.8 | 0.001 | 0.001 | 0.032 | 0.017 | 0.082 | 0.013 | 0.062 | 0.002 | 0.000 | 184 | 5.9 |
| 5.0 | 0.001 | 0.001 | 0.041 | 0.018 | 0.068 | 0.015 | 0.060 | 0.002 | 0.000 | 183 | 6.25 |
| 5.2 | 0.001 | 0.001 | 0.049 | 0.019 | 0.062 | 0.017 | 0.063 | 0.002 | 0.000 | 179 | 6.44 |
| 5.4 | 0.001 | 0.001 | 0.050 | 0.018 | 0.046 | 0.016 | 0.056 | 0.002 | 0.000 | 163 | 6.08 |
| 5.6 | 0.001 | 0.001 | 0.043 | 0.014 | 0.032 | 0.012 | 0.047 | 0.001 | 0.000 | 133 | 5.11 |
| 5.8 | 0.000 | 0.001 | 0.032 | 0.009 | 0.022 | 0.008 | 0.034 | 0.001 | 0.000 | 96.1 | 3.77 |
| 6.0 | 0.000 | 0.000 | 0.018 | 0.005 | 0.010 | 0.004 | 0.018 | 0.000 | 0.000 | 62.6 | 2.51 |
| 6.2 | 0.000 | 0.000 | 0.013 | 0.004 | 0.005 | 0.004 | 0.011 | 0.000 | 0.000 | 42.3 | 1.76 |
| 6.4 | 0.000 | 0.000 | 0.013 | 0.004 | 0.004 | 0.005 | 0.010 | 0.000 | 0.000 | 33.3 | 1.45 |
| 6.6 | 0.000 | 0.000 | 0.012 | 0.004 | 0.003 | 0.006 | 0.009 | 0.000 | 0.000 | 25.9 | 1.15 |
| 6.8 | 0.000 | 0.000 | 0.005 | 0.002 | 0.001 | 0.003 | 0.004 | 0.000 | 0.000 | 15.7 | 0.714 |
| 7.0 | 0.000 | 0.000 | 0.000 | 0.000 | 0.000 | 0.000 | 0.000 | 0.000 | 0.000 | 10.2 | 0.505 |
| 7.2 | 0.000 | 0.000 | 0.000 | 0.000 | 0.001 | 0.003 | 0.000 | 0.000 | 0.000 | 22.9 | 1.24 |
| 7.4 | 0.000 | 0.000 | 0.003 | 0.005 | 0.007 | 0.035 | 0.001 | 0.000 | 0.000 | 62.8 | 3.46 |
| 7.6 | 0.000 | 0.001 | 0.008 | 0.013 | 0.019 | 0.101 | 0.004 | 0.001 | 0.000 | 117 | 6.48 |
| 7.8 | 0.001 | 0.001 | 0.013 | 0.017 | 0.022 | 0.132 | 0.006 | 0.001 | 0.000 | 156 | 8.65 |
| 8.0 | 0.001 | 0.001 | 0.017 | 0.017 | 0.020 | 0.131 | 0.007 | 0.001 | 0.000 | 163 | 9.1 |
| 8.2 | 0.001 | 0.001 | 0.017 | 0.012 | 0.013 | 0.099 | 0.007 | 0.001 | 0.000 | 152 | 8.59 |
| 8.4 | 0.001 | 0.001 | 0.020 | 0.012 | 0.011 | 0.108 | 0.007 | 0.001 | 0.000 | 142 | 8.11 |
| 8.6 | 0.001 | 0.001 | 0.018 | 0.011 | 0.009 | 0.098 | 0.007 | 0.001 | 0.000 | 131 | 7.53 |
| 8.8 | 0.001 | 0.000 | 0.018 | 0.009 | 0.007 | 0.084 | 0.006 | 0.001 | 0.000 | 113 | 6.53 |
| 9.0 | 0.001 | 0.000 | 0.015 | 0.007 | 0.005 | 0.064 | 0.004 | 0.001 | 0.000 | 91.8 | 5.32 |
| 9.2 | 0.001 | 0.000 | 0.011 | 0.005 | 0.003 | 0.046 | 0.003 | 0.000 | 0.000 | 77.4 | 4.51 |
| 9.4 | 0.001 | 0.000 | 0.014 | 0.005 | 0.003 | 0.054 | 0.003 | 0.000 | 0.000 | 77.5 | 4.55 |
| 9.6 | 0.001 | 0.000 | 0.016 | 0.006 | 0.003 | 0.061 | 0.003 | 0.001 | 0.000 | 87 | 5.13 |
| 9.8 | 0.001 | 0.000 | 0.020 | 0.008 | 0.003 | 0.079 | 0.004 | 0.001 | 0.000 | 93.2 | 5.52 |
| 10.0 | 0.001 | 0.000 | 0.018 | 0.006 | 0.003 | 0.067 | 0.003 | 0.000 | 0.000 | 85.1 | 5.06 |
| 10.2 | 0.000 | 0.000 | 0.014 | 0.003 | 0.001 | 0.044 | 0.002 | 0.000 | 0.000 | 66.9 | 3.99 |
| 10.4 | 0.000 | 0.000 | 0.012 | 0.003 | 0.001 | 0.036 | 0.002 | 0.000 | 0.000 | 49.2 | 2.95 |
| 10.6 | 0.000 | 0.000 | 0.007 | 0.002 | 0.001 | 0.020 | 0.001 | 0.000 | 0.000 | 38 | 2.29 |
| 10.8 | 0.000 | 0.000 | 0.009 | 0.002 | 0.000 | 0.024 | 0.001 | 0.000 | 0.000 | 37.1 | 2.25 |
| 11.0 | 0.000 | 0.000 | 0.014 | 0.002 | 0.000 | 0.032 | 0.001 | 0.000 | 0.000 | 40.8 | 2.49 |
| 11.2 | 0.000 | 0.000 | 0.015 | 0.001 | 0.000 | 0.033 | 0.001 | 0.000 | 0.000 | 37.7 | 2.31 |
| 11.4 | 0.000 | 0.000 | 0.008 | 0.001 | 0.000 | 0.017 | 0.000 | 0.000 | 0.000 | 24.9 | 1.53 |
| 11.6 | 0.000 | 0.000 | 0.002 | 0.000 | 0.000 | 0.003 | 0.000 | 0.000 | 0.000 | 10.9 | 0.671 |
| 21.2 | 0.000 | 0.000 | 0.000 | 0.000 | 0.000 | 0.000 | 0.000 | 0.003 | 0.000 | 783 | 10.3 |
| 21.4 | 0.001 | 0.000 | 0.000 | 0.000 | 0.000 | 0.000 | 0.000 | 0.205 | 0.000 | 3500 | 46.2 |
| 21.6 | 0.009 | 0.000 | 0.001 | 0.001 | 0.001 | 0.000 | 0.000 | 2.282 | 0.000 | 9020 | 119 |
| 21.8 | 0.016 | 0.000 | 0.002 | 0.003 | 0.003 | 0.000 | 0.000 | 5.052 | 0.000 | 14200 | 188 |
| 22.0 | 0.007 | 0.000 | 0.002 | 0.003 | 0.003 | 0.000 | 0.000 | 4.876 | 0.000 | 14900 | 196 |
| 22.2 | 0.008 | 0.000 | 0.002 | 0.002 | 0.002 | 0.000 | 0.000 | 3.209 | 0.000 | 10700 | 141 |
| 22.4 | 0.198 | 0.000 | 0.000 | 0.000 | 0.000 | 0.000 | 0.000 | 0.630 | 0.000 | 5450 | 71.5 |
| 22.6 | 1.265 | 0.000 | 0.000 | 0.000 | 0.000 | 0.000 | 0.000 | 0.043 | 0.000 | 2440 | 31.4 |
| 22.8 | 1.397 | 0.000 | 0.000 | 0.000 | 0.000 | 0.000 | 0.000 | 0.016 | 0.000 | 1310 | 16.5 |
| 23.0 | 0.267 | 0.000 | 0.000 | 0.000 | 0.000 | 0.000 | 0.000 | 0.003 | 0.000 | 628 | 7.85 |
| 23.2 | 0.009 | 0.000 | 0.000 | 0.000 | 0.000 | 0.000 | 0.000 | 0.000 | 0.000 | 185 | 2.31 |

The peaks at 1.5 keV are below. A peak's place in LAK is the energy that has the same share of the electrons above it.

| Phase | Binding energy (eV) | In LAK (eV) | Height (b/eV per atom) | Made of |
| --- | --- | --- | --- | --- |
| S1 | 1.4 ± <0.1 | 1.4 | 1390 | Ni d 92% |
| S1 | 7.9 ± 0.1 | 8.0 | 163 | Sn s 69% |
| S1 | 21.9 ± 0.1 | 22.0 | 15300 | Sn d 100% |

## CaNi4Sn2, a competing phase

In r²SCAN, on a 7×7×7 mesh, the Fermi level is at 7.3248 eV. The settings and the last cycles are below, and then, as a sample of VASP's projections, those of the highest filled band at the first k-point. The atoms are 2 Ca, 8 Ni, 4 Sn, in that order.

```
ENCUT = 500
ISMEAR = 0
SIGMA = 0.1
METAGGA = R2SCAN
LORBIT = 1
RWIGS = 1.45 1.24 1.39

       N       E                     dE             d eps       ncg     rms          rms(c)
DAV:  10    -0.230207737817E+03   -0.29213E-04   -0.10831E-04  9312   0.120E-01    0.393E-03
DAV:  11    -0.230207735673E+03    0.21439E-05   -0.43505E-05  8044   0.965E-02
   1 F= -.23020774E+03 E0= -.23018736E+03  d E =-.407599E-01

band   111 # energy    6.82913940 # occ.  2.00000000
ion      s     py     pz     px    dxy    dyz    dz2    dxz  x2-y2  fy3x2   fxyz   fyz2    fz3   fxz2   fzx2    fx3    tot
    1  0.000  0.001  0.000  0.001  0.000  0.001  0.000  0.001  0.000  0.000  0.000  0.000  0.000  0.000  0.000  0.000  0.006
    2  0.000  0.001  0.000  0.001  0.000  0.001  0.000  0.001  0.000  0.000  0.000  0.000  0.000  0.000  0.000  0.000  0.006
    3  0.003  0.001  0.000  0.001  0.004  0.041  0.000  0.042  0.000  0.000  0.000  0.000  0.000  0.000  0.000  0.000  0.092
    4  0.000  0.001  0.000  0.001  0.000  0.005  0.000  0.006  0.115  0.000  0.000  0.000  0.000  0.000  0.000  0.000  0.128
    5  0.000  0.001  0.000  0.001  0.000  0.005  0.000  0.006  0.115  0.000  0.000  0.000  0.000  0.000  0.000  0.000  0.128
    6  0.000  0.001  0.000  0.001  0.000  0.005  0.000  0.006  0.115  0.000  0.000  0.000  0.000  0.000  0.000  0.000  0.128
    7  0.000  0.001  0.000  0.001  0.000  0.005  0.000  0.006  0.115  0.000  0.000  0.000  0.000  0.000  0.000  0.000  0.128
    8  0.003  0.001  0.000  0.001  0.004  0.041  0.000  0.042  0.000  0.000  0.000  0.000  0.000  0.000  0.000  0.000  0.092
    9  0.003  0.001  0.000  0.001  0.004  0.041  0.000  0.042  0.000  0.000  0.000  0.000  0.000  0.000  0.000  0.000  0.092
   10  0.003  0.001  0.000  0.001  0.004  0.041  0.000  0.042  0.000  0.000  0.000  0.000  0.000  0.000  0.000  0.000  0.092
   11  0.000  0.000  0.010  0.000  0.000  0.001  0.000  0.001  0.000  0.000  0.000  0.000  0.000  0.000  0.000  0.000  0.012
   12  0.000  0.000  0.000  0.000  0.000  0.000  0.000  0.000  0.000  0.000  0.000  0.000  0.000  0.000  0.000  0.000  0.000
   13  0.000  0.000  0.000  0.000  0.000  0.000  0.000  0.000  0.000  0.000  0.000  0.000  0.000  0.000  0.000  0.000  0.000
   14  0.000  0.000  0.010  0.000  0.000  0.001  0.000  0.001  0.000  0.000  0.000  0.000  0.000  0.000  0.000  0.000  0.012
tot    0.013  0.010  0.021  0.010  0.017  0.188  0.001  0.194  0.459  0.000  0.000  0.000  0.001  0.000  0.000  0.000  0.914
```

In LAK, on a 7×7×7 mesh, the Fermi level is at 7.6102 eV. The settings and the last cycles are below, and then, as a sample of VASP's projections, those of the highest filled band at the first k-point. The atoms are 2 Ca, 8 Ni, 4 Sn, in that order.

```
ENCUT = 500
ISMEAR = 0
SIGMA = 0.1
METAGGA = LAK
LORBIT = 1
RWIGS = 1.45 1.24 1.39

       N       E                     dE             d eps       ncg     rms          rms(c)
DAV:  12     0.167066955461E+03    0.11804E-03   -0.23152E-05  7144   0.111E-01    0.574E-03
DAV:  13     0.167066960315E+03    0.48545E-05   -0.13867E-05  6984   0.730E-02
   1 F= 0.16706696E+03 E0= 0.16708688E+03  d E =-.398465E-01

band   112 # energy    7.58975796 # occ.  1.22779974
ion      s     py     pz     px    dxy    dyz    dz2    dxz  x2-y2  fy3x2   fxyz   fyz2    fz3   fxz2   fzx2    fx3    tot
    1  0.000  0.000  0.000  0.000  0.000  0.000  0.000  0.000  0.074  0.000  0.000  0.000  0.000  0.000  0.000  0.000  0.074
    2  0.000  0.000  0.000  0.000  0.000  0.000  0.000  0.000  0.074  0.000  0.000  0.000  0.000  0.000  0.000  0.000  0.074
    3  0.000  0.006  0.000  0.006  0.000  0.000  0.000  0.000  0.027  0.000  0.000  0.000  0.000  0.000  0.000  0.000  0.041
    4  0.000  0.006  0.000  0.006  0.000  0.000  0.000  0.000  0.027  0.000  0.000  0.000  0.000  0.000  0.000  0.000  0.041
    5  0.000  0.006  0.000  0.006  0.000  0.000  0.000  0.000  0.027  0.000  0.000  0.000  0.000  0.000  0.000  0.000  0.041
    6  0.000  0.006  0.000  0.006  0.000  0.000  0.000  0.000  0.027  0.000  0.000  0.000  0.000  0.000  0.000  0.000  0.041
    7  0.000  0.006  0.000  0.006  0.000  0.000  0.000  0.000  0.027  0.000  0.000  0.000  0.000  0.000  0.000  0.000  0.041
    8  0.000  0.006  0.000  0.006  0.000  0.000  0.000  0.000  0.027  0.000  0.000  0.000  0.000  0.000  0.000  0.000  0.041
    9  0.000  0.006  0.000  0.006  0.000  0.000  0.000  0.000  0.027  0.000  0.000  0.000  0.000  0.000  0.000  0.000  0.041
   10  0.000  0.006  0.000  0.006  0.000  0.000  0.000  0.000  0.027  0.000  0.000  0.000  0.000  0.000  0.000  0.000  0.041
   11  0.000  0.014  0.000  0.014  0.000  0.000  0.000  0.000  0.001  0.001  0.000  0.000  0.000  0.000  0.000  0.001  0.030
   12  0.000  0.014  0.000  0.014  0.000  0.000  0.000  0.000  0.001  0.001  0.000  0.000  0.000  0.000  0.000  0.001  0.030
   13  0.000  0.014  0.000  0.014  0.000  0.000  0.000  0.000  0.001  0.001  0.000  0.000  0.000  0.000  0.000  0.001  0.030
   14  0.000  0.014  0.000  0.014  0.000  0.000  0.000  0.000  0.001  0.001  0.000  0.000  0.000  0.000  0.000  0.001  0.030
tot    0.000  0.107  0.000  0.107  0.000  0.002  0.000  0.002  0.369  0.003  0.000  0.001  0.000  0.001  0.000  0.003  0.596
```

The filled states of r²SCAN, per eV and atom, summed from VASP's projections with a Gaussian of standard deviation 0.15 eV, and the two spectra in barns per eV and atom, are below. Rows with next to no filled states are left out.

| Binding energy (eV) | Ca s | Ca p | Ca d | Ni s | Ni p | Ni d | Sn s | Sn p | Sn d | Sn f | At 1.5 keV | At 6 keV |
| --- | --- | --- | --- | --- | --- | --- | --- | --- | --- | --- | --- | --- |
| -0.4 | 0.000 | 0.000 | 0.000 | 0.000 | 0.000 | 0.003 | 0.000 | 0.000 | 0.000 | 0.000 | 24.5 | 0.293 |
| -0.2 | 0.000 | 0.000 | 0.002 | 0.001 | 0.004 | 0.043 | 0.001 | 0.004 | 0.001 | 0.000 | 90.7 | 1.04 |
| 0.0 | 0.001 | 0.002 | 0.007 | 0.005 | 0.017 | 0.206 | 0.003 | 0.018 | 0.003 | 0.000 | 231 | 2.44 |
| 0.2 | 0.001 | 0.003 | 0.011 | 0.009 | 0.030 | 0.459 | 0.005 | 0.031 | 0.006 | 0.001 | 456 | 4.18 |
| 0.4 | 0.001 | 0.003 | 0.010 | 0.011 | 0.034 | 0.900 | 0.004 | 0.034 | 0.007 | 0.002 | 768 | 5.85 |
| 0.6 | 0.002 | 0.003 | 0.009 | 0.010 | 0.031 | 1.593 | 0.003 | 0.028 | 0.008 | 0.004 | 1120 | 7.23 |
| 0.8 | 0.001 | 0.002 | 0.012 | 0.008 | 0.023 | 2.143 | 0.003 | 0.019 | 0.008 | 0.005 | 1380 | 8 |
| 1.0 | 0.001 | 0.003 | 0.014 | 0.008 | 0.019 | 2.204 | 0.003 | 0.016 | 0.011 | 0.005 | 1400 | 7.85 |
| 1.2 | 0.001 | 0.003 | 0.012 | 0.006 | 0.016 | 1.630 | 0.002 | 0.014 | 0.012 | 0.004 | 1210 | 6.88 |
| 1.4 | 0.001 | 0.003 | 0.010 | 0.004 | 0.016 | 1.237 | 0.001 | 0.015 | 0.012 | 0.003 | 1000 | 5.99 |
| 1.6 | 0.002 | 0.004 | 0.006 | 0.004 | 0.018 | 1.073 | 0.001 | 0.019 | 0.012 | 0.002 | 949 | 6.03 |
| 1.8 | 0.002 | 0.004 | 0.006 | 0.006 | 0.034 | 1.259 | 0.002 | 0.027 | 0.012 | 0.003 | 1120 | 7.39 |
| 2.0 | 0.002 | 0.005 | 0.009 | 0.013 | 0.064 | 2.079 | 0.003 | 0.037 | 0.014 | 0.006 | 1390 | 9.37 |
| 2.2 | 0.004 | 0.005 | 0.012 | 0.020 | 0.065 | 2.279 | 0.003 | 0.038 | 0.018 | 0.007 | 1480 | 10.3 |
| 2.4 | 0.005 | 0.005 | 0.011 | 0.024 | 0.046 | 1.694 | 0.002 | 0.040 | 0.018 | 0.006 | 1280 | 9.64 |
| 2.6 | 0.005 | 0.003 | 0.009 | 0.024 | 0.034 | 1.057 | 0.001 | 0.046 | 0.014 | 0.003 | 970 | 8.38 |
| 2.8 | 0.004 | 0.003 | 0.007 | 0.021 | 0.030 | 0.793 | 0.001 | 0.062 | 0.010 | 0.002 | 736 | 7.61 |
| 3.0 | 0.002 | 0.004 | 0.008 | 0.017 | 0.024 | 0.638 | 0.001 | 0.086 | 0.007 | 0.001 | 601 | 7.54 |
| 3.2 | 0.002 | 0.004 | 0.010 | 0.016 | 0.028 | 0.482 | 0.001 | 0.106 | 0.004 | 0.001 | 526 | 8.02 |
| 3.4 | 0.003 | 0.004 | 0.011 | 0.022 | 0.041 | 0.446 | 0.003 | 0.134 | 0.004 | 0.001 | 476 | 8.53 |
| 3.6 | 0.003 | 0.004 | 0.008 | 0.027 | 0.040 | 0.331 | 0.004 | 0.122 | 0.004 | 0.001 | 407 | 8.26 |
| 3.8 | 0.004 | 0.004 | 0.005 | 0.028 | 0.032 | 0.201 | 0.005 | 0.091 | 0.003 | 0.000 | 316 | 7.18 |
| 4.0 | 0.004 | 0.003 | 0.003 | 0.029 | 0.025 | 0.128 | 0.006 | 0.068 | 0.002 | 0.000 | 235 | 5.98 |
| 4.2 | 0.003 | 0.002 | 0.002 | 0.026 | 0.018 | 0.085 | 0.008 | 0.050 | 0.002 | 0.000 | 184 | 5.16 |
| 4.4 | 0.003 | 0.001 | 0.002 | 0.029 | 0.017 | 0.073 | 0.010 | 0.048 | 0.001 | 0.000 | 160 | 4.84 |
| 4.6 | 0.002 | 0.001 | 0.002 | 0.030 | 0.014 | 0.070 | 0.011 | 0.044 | 0.001 | 0.000 | 153 | 4.88 |
| 4.8 | 0.002 | 0.001 | 0.002 | 0.035 | 0.013 | 0.065 | 0.013 | 0.045 | 0.001 | 0.000 | 156 | 5.24 |
| 5.0 | 0.002 | 0.002 | 0.002 | 0.047 | 0.015 | 0.062 | 0.013 | 0.052 | 0.001 | 0.000 | 164 | 5.78 |
| 5.2 | 0.002 | 0.002 | 0.002 | 0.053 | 0.016 | 0.050 | 0.012 | 0.054 | 0.001 | 0.000 | 169 | 6.22 |
| 5.4 | 0.002 | 0.002 | 0.002 | 0.060 | 0.016 | 0.044 | 0.012 | 0.057 | 0.001 | 0.000 | 164 | 6.28 |
| 5.6 | 0.001 | 0.002 | 0.002 | 0.058 | 0.014 | 0.030 | 0.009 | 0.049 | 0.001 | 0.000 | 144 | 5.7 |
| 5.8 | 0.001 | 0.001 | 0.002 | 0.050 | 0.011 | 0.020 | 0.007 | 0.038 | 0.001 | 0.000 | 109 | 4.44 |
| 6.0 | 0.001 | 0.001 | 0.001 | 0.026 | 0.005 | 0.008 | 0.003 | 0.018 | 0.000 | 0.000 | 68.1 | 2.83 |
| 6.2 | 0.001 | 0.000 | 0.000 | 0.013 | 0.002 | 0.002 | 0.001 | 0.008 | 0.000 | 0.000 | 36.6 | 1.56 |
| 6.4 | 0.001 | 0.000 | 0.000 | 0.009 | 0.002 | 0.001 | 0.000 | 0.005 | 0.000 | 0.000 | 20 | 0.872 |
| 6.6 | 0.000 | 0.000 | 0.000 | 0.006 | 0.001 | 0.001 | 0.000 | 0.003 | 0.000 | 0.000 | 11.4 | 0.508 |
| 6.8 | 0.000 | 0.000 | 0.000 | 0.002 | 0.000 | 0.000 | 0.000 | 0.001 | 0.000 | 0.000 | 5.56 | 0.25 |
| 7.4 | 0.000 | 0.000 | 0.000 | 0.000 | 0.000 | 0.000 | 0.001 | 0.000 | 0.000 | 0.000 | 11.6 | 0.661 |
| 7.6 | 0.000 | 0.000 | 0.000 | 0.000 | 0.002 | 0.002 | 0.014 | 0.000 | 0.000 | 0.000 | 44.7 | 2.55 |
| 7.8 | 0.000 | 0.001 | 0.001 | 0.003 | 0.011 | 0.015 | 0.087 | 0.001 | 0.000 | 0.000 | 104 | 5.96 |
| 8.0 | 0.000 | 0.001 | 0.002 | 0.009 | 0.021 | 0.026 | 0.163 | 0.002 | 0.000 | 0.000 | 156 | 8.93 |
| 8.2 | 0.001 | 0.001 | 0.001 | 0.014 | 0.018 | 0.020 | 0.142 | 0.002 | 0.001 | 0.000 | 166 | 9.5 |
| 8.4 | 0.001 | 0.001 | 0.001 | 0.015 | 0.013 | 0.013 | 0.106 | 0.003 | 0.000 | 0.000 | 147 | 8.46 |
| 8.6 | 0.001 | 0.001 | 0.001 | 0.017 | 0.011 | 0.010 | 0.093 | 0.003 | 0.000 | 0.000 | 128 | 7.4 |
| 8.8 | 0.001 | 0.001 | 0.001 | 0.016 | 0.011 | 0.008 | 0.088 | 0.003 | 0.000 | 0.000 | 114 | 6.59 |
| 9.0 | 0.000 | 0.001 | 0.001 | 0.013 | 0.010 | 0.005 | 0.071 | 0.002 | 0.000 | 0.000 | 99.6 | 5.79 |
| 9.2 | 0.000 | 0.001 | 0.000 | 0.014 | 0.009 | 0.004 | 0.063 | 0.002 | 0.000 | 0.000 | 88.4 | 5.16 |
| 9.4 | 0.000 | 0.001 | 0.000 | 0.016 | 0.007 | 0.003 | 0.057 | 0.002 | 0.000 | 0.000 | 82.1 | 4.81 |
| 9.6 | 0.000 | 0.001 | 0.000 | 0.018 | 0.006 | 0.002 | 0.053 | 0.002 | 0.000 | 0.000 | 79.7 | 4.69 |
| 9.8 | 0.000 | 0.001 | 0.000 | 0.022 | 0.005 | 0.002 | 0.054 | 0.002 | 0.000 | 0.000 | 79.5 | 4.7 |
| 10.0 | 0.000 | 0.001 | 0.000 | 0.024 | 0.004 | 0.002 | 0.054 | 0.002 | 0.000 | 0.000 | 77.9 | 4.63 |
| 10.2 | 0.001 | 0.001 | 0.000 | 0.023 | 0.003 | 0.001 | 0.049 | 0.002 | 0.000 | 0.000 | 71.1 | 4.24 |
| 10.4 | 0.001 | 0.000 | 0.000 | 0.020 | 0.002 | 0.001 | 0.039 | 0.001 | 0.000 | 0.000 | 58.5 | 3.51 |
| 10.6 | 0.001 | 0.000 | 0.000 | 0.015 | 0.001 | 0.000 | 0.028 | 0.001 | 0.000 | 0.000 | 43.2 | 2.61 |
| 10.8 | 0.000 | 0.000 | 0.000 | 0.010 | 0.000 | 0.000 | 0.018 | 0.000 | 0.000 | 0.000 | 27.8 | 1.68 |
| 11.0 | 0.000 | 0.000 | 0.000 | 0.004 | 0.000 | 0.000 | 0.007 | 0.000 | 0.000 | 0.000 | 14.2 | 0.862 |
| 11.2 | 0.000 | 0.000 | 0.000 | 0.001 | 0.000 | 0.000 | 0.001 | 0.000 | 0.000 | 0.000 | 5.15 | 0.314 |
| 21.2 | 0.000 | 0.000 | 0.000 | 0.000 | 0.000 | 0.000 | 0.000 | 0.000 | 0.006 | 0.000 | 1310 | 17.3 |
| 21.4 | 0.000 | 0.001 | 0.000 | 0.000 | 0.000 | 0.000 | 0.000 | 0.000 | 0.371 | 0.000 | 5540 | 72.9 |
| 21.6 | 0.000 | 0.007 | 0.000 | 0.002 | 0.002 | 0.002 | 0.000 | 0.000 | 3.851 | 0.000 | 12700 | 167 |
| 21.8 | 0.000 | 0.012 | 0.000 | 0.004 | 0.004 | 0.004 | 0.000 | 0.000 | 7.180 | 0.000 | 15800 | 208 |
| 22.0 | 0.000 | 0.004 | 0.000 | 0.001 | 0.001 | 0.001 | 0.000 | 0.000 | 2.409 | 0.000 | 10800 | 142 |
| 22.2 | 0.000 | 0.001 | 0.000 | 0.000 | 0.000 | 0.000 | 0.000 | 0.000 | 0.145 | 0.000 | 4040 | 53.2 |
| 22.4 | 0.000 | 0.052 | 0.000 | 0.000 | 0.000 | 0.000 | 0.000 | 0.000 | 0.002 | 0.000 | 1150 | 14.9 |
| 22.6 | 0.000 | 0.710 | 0.000 | 0.000 | 0.000 | 0.000 | 0.000 | 0.000 | 0.004 | 0.000 | 1030 | 12.8 |
| 22.8 | 0.000 | 1.884 | 0.000 | 0.000 | 0.000 | 0.000 | 0.000 | 0.000 | 0.010 | 0.000 | 1390 | 17.3 |
| 23.0 | 0.000 | 1.193 | 0.000 | 0.000 | 0.000 | 0.000 | 0.000 | 0.000 | 0.006 | 0.000 | 1160 | 14.5 |
| 23.2 | 0.000 | 0.210 | 0.000 | 0.000 | 0.000 | 0.000 | 0.000 | 0.000 | 0.001 | 0.000 | 559 | 6.96 |
| 23.4 | 0.000 | 0.009 | 0.000 | 0.000 | 0.000 | 0.000 | 0.000 | 0.000 | 0.000 | 0.000 | 155 | 1.93 |
